# Phonons of Cu in DFT: NaFeCuO2

Calculated with VASP (r²SCAN+rVV10) and phonopy.

## The displacements

| Run | Atom | Displacement (Å) | Energy above the undisplaced cell (meV) | Restoring force over displacement (eV/Å²) | Electronic steps |
| --- | --- | --- | --- | --- | --- |
| 1 | Cu 1 | 0.0000 0.0141 0.0141 | 1.58 | 7.936 | 13 |
| 2 | Cu 1 | 0.0000 −0.0141 −0.0141 | 1.58 | 7.935 | 13 |

## The run that the report quotes

```
DAV:   7    -0.284762368332E+03   -0.50595E-04   -0.25356E-04 12124   0.151E-01    0.307E-01
DAV:   8    -0.284762402413E+03   -0.34081E-04   -0.25995E-04 11364   0.131E-01    0.179E-01
DAV:   9    -0.284762399841E+03    0.25720E-05   -0.14604E-04 11484   0.113E-01    0.107E-01
DAV:  10    -0.284762398201E+03    0.16405E-05   -0.59515E-05 11156   0.650E-02    0.612E-02
DAV:  11    -0.284762396003E+03    0.21975E-05   -0.24718E-05 13492   0.451E-02    0.223E-02
DAV:  12    -0.284762396094E+03   -0.90775E-07   -0.81115E-06 10308   0.241E-02    0.936E-03
DAV:  13    -0.284762395694E+03    0.39986E-06   -0.11533E-06  5356   0.103E-02
   1 F= -.28476240E+03 E0= -.28474187E+03  d E =-.410434E-01
```

```
  FREE ENERGIE OF THE ION-ELECTRON SYSTEM (eV)
  ---------------------------------------------------
  free  energy   TOTEN  =      -284.76239569 eV

  energy  without entropy=     -284.72135234  energy(sigma->0) =     -284.74187401
 POSITION                                       TOTAL-FORCE (eV/Angst)
 -----------------------------------------------------------------------------------
      0.00000      0.01414      0.01414         0.000000     -0.112228     -0.112228
      0.00000      1.78035      1.78035         0.000000      0.031153      0.031153
      0.00000      3.56071      3.56071         0.000000      0.027953      0.027953
      1.78035      0.00000      1.78035         0.016098     -0.001372      0.014127
      1.78035      1.78035      3.56071         0.000089      0.001539      0.001386
      1.78035      3.56071      5.34106        -0.015254      0.013506     -0.001137
      3.56071      0.00000      3.56071         0.015254     -0.001137      0.013506
      3.56071      1.78035      5.34106        -0.016098      0.014127     -0.001372
      3.56071      3.56071      7.12141        -0.000089      0.001386      0.001539
      1.78035      1.78035      0.00000         0.016098      0.014127     -0.001372
      1.78035      3.56071      1.78035         0.000089      0.001386      0.001539
      1.78035      5.34106      3.56071        -0.015254     -0.001137      0.013506
      3.56071      1.78035      1.78035         0.000863      0.000622      0.000622
      3.56071      3.56071      3.56071        -0.000990      0.000443      0.000443
      3.56071      5.34106      5.34106        -0.000137     -0.000726     -0.000726
      5.34106      1.78035      3.56071         0.000000     -0.001916     -0.001784
      5.34106      3.56071      5.34106         0.000000      0.000622     -0.000747
      5.34106      5.34106      7.12141         0.000000     -0.000713      0.000886
      3.56071      3.56071      0.00000         0.015254      0.013506     -0.001137
      3.56071      5.34106      1.78035        -0.016098     -0.001372      0.014127
      3.56071      7.12141      3.56071        -0.000089      0.001539      0.001386
      5.34106      3.56071      1.78035         0.000000     -0.001784     -0.001916
      5.34106      5.34106      3.56071         0.000000     -0.000747      0.000622
      5.34106      7.12141      5.34106        -0.000000      0.000886     -0.000713
      7.12141      3.56071      3.56071         0.000990      0.000443      0.000443
      7.12141      5.34106      5.34106         0.000137     -0.000726     -0.000726
      7.12141      7.12141      7.12141        -0.000863      0.000622      0.000622
 -----------------------------------------------------------------------------------
    total drift:                                0.000002     -0.000873     -0.000873
```

## Frequencies at the wave vectors that the supercell holds, in THz

(0.333, 0.333, 0.333): 3.16 3.16 7.04

(0.333, −0.333, −0.333): 4.60 6.66 6.73

(−0.333, −0.333, 0.000): 4.79 4.79 6.98
